# Thermal conductivity of the lattice: NaCr3Cl8O, polymorph F3

The nominal charges in NaCr3Cl8O are Na +1, Cr +3, Cl -1 and O -2.

Thermal conductivity of the lattice of polymorph F3, from three-phonon and isotope scattering in the learned potential (phono3py, relaxation times, with the terms between branches)
Polymorph F3 is an ensemble of orderings. The values are for ordering S20 (P1, 26 atoms) and ordering F3-7 (P1, 52 atoms), which stand for 74% and 25% of its weight at 300 K, each for itself and for any uncalculated orderings that are assigned to it. Its values are their averages with those weights, scaled to add up to one, at every temperature, and a spread is their weighted standard deviation. Each is a periodic ordering, so disorder within a crystal isn't included.
| T (K) | Mean over directions (W/(m K)) | Share from coherence between branches | Spread among orderings |
| --- | --- | --- | --- |
| 100 | 5.03 | 3% | 0.031 |
| 200 | 2.47 | 11% | 0.027 |
| 300 | 1.77 | 18% | 0.0061 |
| 600 | 1.11 | 36% | 0.015 |
| 900 | 0.898 | 47% | 0.018 |

At 300 K, in W/(m K)
| Mean | Error bar | Along a in ordering S20 | Along b in ordering S20 | Along c in ordering S20 | Mean with 30 nm grains |
| --- | --- | --- | --- | --- | --- |
| 1.8 | ±0.4 | 2.51 | 1.07 | 1.85 | 1.21 |

Sources of the error bar of ordering S20, added in quadrature
| Source | Arithmetic | Change (W/(m K)) |
| --- | --- | --- |
| Mesh, carried on to an endless one | (1.776 − 1.673)/(∛(224/90) − 1) | 0.290 |
| Range of the constants | 1.588 − 1.673 | −0.085 |

Diffusivity κ/C and effusivity √(κC) of ordering S20, from the mean conductivity and the harmonic heat capacity
| T (K) | κ (W/(m K)) | C (MJ/(m³ K)) | Diffusivity (mm²/s) | Effusivity (W √s/(m² K)) |
| --- | --- | --- | --- | --- |
| 100 | 5.05 | 0.982 | 5.14 | 2230 |
| 300 | 1.78 | 1.77 | 1.01 | 1770 |
| 600 | 1.11 | 1.93 | 0.574 | 1460 |

The modes of ordering S20 at 300 K, with medians weighted by the heat carried as particles
| Median frequency (THz) | Speed (km/s) | Lifetime (ps) | Mean free path (nm) |
| --- | --- | --- | --- |
| 1.3 | 2.38 | 6.4 | 16 |

Anharmonicity of ordering S20
| T (K) | Width ÷ frequency, capped at 100%, mean by heat capacity | Heat capacity in overdamped modes | Anharmonic share of the rms force |
| --- | --- | --- | --- |
| 100 | 0.7% | 0.0% | 17% |
| 300 | 1.9% | 0.0% | 22% |
| 600 | 3.8% | 0.0% | 30% |

Limits and warnings
The bar is the mean's alone, and covers the mesh and the range of the third-order constants, but those constants weren't tested against DFT for ordering S20 or ordering F3-7. It doesn't cover the harmonic supercell's size, four-phonon scattering, the shift of frequencies with temperature or defects, which may matter more. The values along a, b and c understate the anisotropy: on the same mesh the principal values of ordering S20 at 300 K are 0.559, 2.26 and 2.51 W/(m K).
The error bar is the weighted mean of the orderings' own, which are 0.302 for ordering S20 and 0.871 for ordering F3-7.
In ordering F3-7 a coarser mesh changes the value at 300 K by −16%, so it isn't converged to better than that.
The potential has no spins, so magnetic order, its heat capacity and its coupling to the lattice are left out.
For Na in ordering S20 40% of the rms force isn't harmonic at 300 K, so that element's motion is rough from there.
For Na in ordering F3-7 44% of the rms force isn't harmonic at 300 K, so that element's motion is rough from there.
No separate long-range electric term is added to the phonons, so the splitting of longitudinal from transverse optical modes is missing at Γ and rough near it.
The values are for a perfect crystal, and assume that the phase survives at each temperature.

Wall time and hardware
The test of anharmonicity, the third-order constants and phono3py's three runs, in the learned potential, for ordering S20 (26 atoms in the cell): 681 s on one H100 and 20 CPU cores, both shared with up to five other calculations.
The test of anharmonicity, the third-order constants and phono3py's three runs, in the learned potential, for ordering F3-7 (52 atoms in the cell): 1,268 s on one H100 and 20 CPU cores, both shared with up to five other calculations.


The mesh misses the longest sound waves, which its part of the bar doesn't cover. In other structures that left the conductivity
  too low as a rule, most of all when cold.

By direction the mesh's error is larger. At 300 K, the run with sampled wave vectors gives 2.91 ± 0.17, 1.28 ± 0.08 and 2.23 ±
  0.14 W/(m K) along a, b and c of ordering S20, against 2.51, 1.07 and 1.85; and 1.79 ± 0.06, 1.89 ± 0.07 and 2.27 ± 0.08 W/(m K)
  along a, b and c of ordering F3-7, against 1.59, 1.61 and 1.92.